# Thermal conductivity of the lattice: Sm4Au3Br11, polymorph S2

The nominal charges in Sm4Au3Br11 are Sm +2, Au +1 and Br -1.

Thermal conductivity of the lattice of polymorph S2, from three-phonon and isotope scattering in the learned potential (phono3py, relaxation times, with the terms between branches)
| T (K) | Mean over directions (W/(m K)) | Share from coherence between branches |
| --- | --- | --- |
| 100 | 0.995 | 15% |
| 200 | 0.615 | 33% |
| 300 | 0.493 | 44% |
| 600 | 0.370 | 63% |
| 900 | 0.326 | 72% |

At 300 K, in W/(m K)
| Mean | Error bar | Along a | Along b | Along c | Mean with 30 nm grains |
| --- | --- | --- | --- | --- | --- |
| 0.49 | ±0.14 | 0.305 | 0.768 | 0.466 | 0.429 |

Sources of the error bar of S2, added in quadrature
| Source | Arithmetic | Change (W/(m K)) |
| --- | --- | --- |
| Mesh, carried on to an endless one | (0.493 − 0.445)/(∛(147/60) − 1) | 0.138 |
| Range of the constants | 0.443 − 0.445 | −0.002 |

Diffusivity κ/C and effusivity √(κC) of S2, from the mean conductivity and the harmonic heat capacity
| T (K) | κ (W/(m K)) | C (MJ/(m³ K)) | Diffusivity (mm²/s) | Effusivity (W √s/(m² K)) |
| --- | --- | --- | --- | --- |
| 100 | 0.995 | 1.15 | 0.865 | 1070 |
| 300 | 0.493 | 1.38 | 0.357 | 820 |
| 600 | 0.370 | 1.41 | 0.263 | 720 |

The modes of S2 at 300 K, with medians weighted by the heat carried as particles
| Median frequency (THz) | Speed (km/s) | Lifetime (ps) | Mean free path (nm) |
| --- | --- | --- | --- |
| 0.8 | 0.95 | 6.2 | 5.9 |

Anharmonicity of S2
| T (K) | Width ÷ frequency, capped at 100%, mean by heat capacity | Heat capacity in overdamped modes | Anharmonic share of the rms force |
| --- | --- | --- | --- |
| 100 | 1.2% | 0.0% | 18% |
| 300 | 3.7% | 0.0% | 29% |
| 600 | 7.5% | 0.0% | 41% |

Limits and warnings
The bar is the mean's alone, and covers the mesh and the range of the third-order constants, but those constants weren't tested against DFT for S2. It doesn't cover the harmonic supercell's size, four-phonon scattering, the shift of frequencies with temperature or defects, which may matter more.
This is the lattice's part alone. If it is a metal, as in the DFT that relaxed it, the electrons carry heat too and scatter the phonons, and both are left out.
The potential has no spins, so magnetic order, its heat capacity and its coupling to the lattice are left out.
In S2 41% of the rms force at 600 K isn't harmonic, so its values at that temperature and above are rough.
No separate long-range electric term is added to the phonons, so the splitting of longitudinal from transverse optical modes is missing at Γ and rough near it.
The values are for a perfect crystal, and assume that the phase survives at each temperature.

Wall time and hardware
The test of anharmonicity, the third-order constants and phono3py's three runs, in the learned potential, for S2 (36 atoms in the cell): 1,097 s on one H100 and 20 CPU cores, both shared with up to five other calculations.


